# A search under pressure: KSe5Br3N4O3

DFT here is VASP in r²SCAN+rVV10.

P1 at 20 GPa, as DFT relaxed it:
P1; a 5.418, b 8.027, c 11.686, α 102.7, β 93.3, γ 104.2
K 0.049 0.839 0.924
K 0.580 0.322 0.828
Se 0.614 0.138 0.069
Se 0.079 0.336 0.999
Se 0.350 0.405 0.189
Se 0.978 0.435 0.571
Se 0.236 0.706 0.552
Se 0.527 0.697 0.055
Se 0.007 0.412 0.287
Se 0.025 0.987 0.412
Se 0.897 0.845 0.581
Se 0.258 0.244 0.526
Br 0.606 0.543 0.432
Br 0.941 0.665 0.237
Br 0.110 0.485 0.778
Br 0.605 0.094 0.592
Br 0.004 0.001 0.192
Br 0.084 0.067 0.751
N 0.565 0.541 0.679
N 0.656 0.190 0.372
N 0.501 0.827 0.368
N 0.721 0.651 0.732
N 0.567 0.979 0.804
N 0.451 0.806 0.273
N 0.524 0.124 0.291
N 0.464 0.844 0.806
O 0.386 0.147 0.972
O 0.642 0.633 0.932
O 0.466 0.900 0.042
O 0.202 0.600 0.011
O 0.874 0.100 0.989
O 0.807 0.389 0.039
K has 9 or 10 Br/N/O at 2.43–3.22 Å; Se has 1 to 4 Br/O at 1.63–3.44 Å; N–N contacts of 1.10 Å; Se–Se contacts of 2.22–2.54 Å.

VASP's OSZICAR for P1 at 20 GPa, and the stress from its OUTCAR, to which the script adds a correction for the finite basis (the Pulay stress):
       N       E                     dE             d eps       ncg     rms          rms(c)
DAV:   1    -0.346379644130E+03   -0.34638E+03   -0.54644E+00  6112   0.152E+01    0.185E+00
DAV:   2    -0.346354218481E+03    0.25426E-01   -0.41954E-01  6760   0.367E+00    0.104E+00
DAV:   3    -0.346343762369E+03    0.10456E-01   -0.10134E-01  6632   0.181E+00    0.393E-01
DAV:   4    -0.346345953760E+03   -0.21914E-02   -0.30640E-02  6376   0.685E-01    0.217E-01
DAV:   5    -0.346346026218E+03   -0.72457E-04   -0.29498E-03  6760   0.291E-01    0.970E-02
DAV:   6    -0.346346019707E+03    0.65103E-05   -0.51402E-04  7024   0.118E-01    0.313E-02
DAV:   7    -0.346346015144E+03    0.45634E-05   -0.10465E-04  6496   0.560E-02    0.218E-02
DAV:   8    -0.346346013235E+03    0.19092E-05   -0.10249E-05  3104   0.217E-02
   1 F= -.34634601E+03 E0= -.34634601E+03  d E =-.126569E-25
  in kB     198.39744   198.36841   198.34344     0.01102     0.02658    -0.01558
  external pressure =      198.37 kB  Pullay stress =        0.00 kB

P2 at 20 GPa, as DFT relaxed it:
P1; a 5.699, b 7.602, c 12.004, α 105.7, β 94.3, γ 103.2
K 0.079 0.837 0.940
K 0.526 0.322 0.826
Se 0.607 0.141 0.089
Se 0.050 0.323 0.990
Se 0.272 0.431 0.182
Se 0.924 0.371 0.555
Se 0.189 0.650 0.545
Se 0.542 0.675 0.045
Se 0.950 0.523 0.258
Se 0.006 0.932 0.431
Se 0.869 0.797 0.582
Se 0.238 0.201 0.552
Br 0.914 0.231 0.325
Br 0.568 0.530 0.422
Br 0.004 0.801 0.179
Br 0.043 0.459 0.764
Br 0.580 0.046 0.593
Br 0.068 0.030 0.758
N 0.510 0.527 0.675
N 0.431 0.815 0.351
N 0.680 0.629 0.724
N 0.589 0.982 0.822
N 0.558 0.842 0.289
N 0.435 0.152 0.341
N 0.448 0.853 0.814
N 0.335 0.126 0.253
O 0.400 0.158 0.991
O 0.662 0.677 0.927
O 0.467 0.899 0.084
O 0.246 0.556 0.970
O 0.853 0.087 0.026
O 0.814 0.412 0.009
K has 9 or 10 Br/N/O at 2.38–3.26 Å; Se has 1 to 5 Br/N/O at 1.62–3.50 Å; N–N contacts of 1.10 Å; Se–Se contacts of 2.21–2.44 Å.

VASP's OSZICAR for P2 at 20 GPa, and the stress from its OUTCAR, to which the script adds a correction for the finite basis (the Pulay stress):
       N       E                     dE             d eps       ncg     rms          rms(c)
DAV:   1    -0.346763005940E+03   -0.34676E+03   -0.52995E+00  7616   0.149E+01    0.181E+00
DAV:   2    -0.346748856581E+03    0.14149E-01   -0.39079E-01  8456   0.350E+00    0.102E+00
DAV:   3    -0.346739637173E+03    0.92194E-02   -0.83655E-02  8136   0.153E+00    0.410E-01
DAV:   4    -0.346741555798E+03   -0.19186E-02   -0.24489E-02  8656   0.635E-01    0.199E-01
DAV:   5    -0.346741613080E+03   -0.57281E-04   -0.22407E-03  8360   0.252E-01    0.924E-02
DAV:   6    -0.346741595300E+03    0.17780E-04   -0.54200E-04  8904   0.120E-01    0.362E-02
DAV:   7    -0.346741589515E+03    0.57850E-05   -0.88679E-05  7960   0.544E-02
   1 F= -.34674159E+03 E0= -.34674159E+03  d E =-.414383E-26
  in kB     198.43296   198.73844   198.59543    -0.09781     0.01169    -0.00381
  external pressure =      198.59 kB  Pullay stress =        0.00 kB

P3 at 20 GPa, as DFT relaxed it:
P1; a 5.443, b 7.990, c 11.662, α 102.6, β 91.7, γ 104.6
K 0.029 0.836 0.928
K 0.611 0.254 0.836
Se 0.598 0.112 0.074
Se 0.068 0.333 0.005
Se 0.346 0.401 0.191
Se 0.966 0.438 0.573
Se 0.246 0.717 0.554
Se 0.519 0.671 0.047
Se 0.009 0.426 0.295
Se 0.005 0.975 0.413
Se 0.905 0.852 0.592
Se 0.225 0.251 0.509
Br 0.611 0.557 0.434
Br 0.938 0.670 0.234
Br 0.072 0.503 0.781
Br 0.563 0.063 0.587
Br 0.995 0.002 0.192
Br 0.077 0.098 0.753
N 0.588 0.576 0.677
N 0.673 0.190 0.375
N 0.484 0.823 0.350
N 0.517 0.452 0.707
N 0.616 0.857 0.809
N 0.451 0.824 0.256
N 0.501 0.150 0.313
N 0.424 0.872 0.792
O 0.371 0.131 0.984
O 0.619 0.588 0.922
O 0.468 0.873 0.025
O 0.188 0.590 0.013
O 0.853 0.093 0.986
O 0.798 0.381 0.054
K has 10 Br/N/O at 2.42–3.20 Å; Se has 1 to 4 Br/N/O at 1.63–3.43 Å; N–N contacts of 1.10 Å; Se–Se contacts of 2.25–2.52 Å; Br–Br contacts of 2.74 Å.

VASP's OSZICAR for P3 at 20 GPa, and the stress from its OUTCAR, to which the script adds a correction for the finite basis (the Pulay stress):
       N       E                     dE             d eps       ncg     rms          rms(c)
DAV:   1    -0.346142249617E+03   -0.34614E+03   -0.53978E+00  6136   0.145E+01    0.186E+00
DAV:   2    -0.346120234376E+03    0.22015E-01   -0.40165E-01  6888   0.351E+00    0.103E+00
DAV:   3    -0.346113231275E+03    0.70031E-02   -0.87177E-02  6528   0.145E+00    0.451E-01
DAV:   4    -0.346114886620E+03   -0.16553E-02   -0.22370E-02  7112   0.651E-01    0.210E-01
DAV:   5    -0.346115056126E+03   -0.16951E-03   -0.20943E-03  6496   0.237E-01    0.940E-02
DAV:   6    -0.346115053047E+03    0.30787E-05   -0.53402E-04  7176   0.130E-01    0.434E-02
DAV:   7    -0.346115045466E+03    0.75815E-05   -0.10696E-04  6088   0.619E-02    0.209E-02
DAV:   8    -0.346115044193E+03    0.12727E-05   -0.16312E-05  3336   0.221E-02
   1 F= -.34611504E+03 E0= -.34611504E+03  d E =-.139046E-22
  in kB     198.39323   198.44809   198.34764    -0.00076    -0.01475     0.02088
  external pressure =      198.40 kB  Pullay stress =        0.00 kB

S2 at 20 GPa, as DFT relaxed it:
P1; a 5.897, b 8.605, c 10.096, α 103.3, β 97.4, γ 93.0
K 0.374 0.913 0.304
K 0.862 0.818 0.928
Se 0.075 0.179 0.747
Se 0.206 0.082 0.084
Se 0.776 0.721 0.189
Se 0.982 0.683 0.618
Se 0.955 0.953 0.491
Se 0.755 0.191 0.047
Se 0.397 0.295 0.035
Se 0.742 0.084 0.811
Se 0.308 0.667 0.018
Se 0.397 0.626 0.805
Br 0.962 0.332 0.589
Br 0.103 0.186 0.306
Br 0.965 0.489 0.970
Br 0.862 0.520 0.383
Br 0.525 0.372 0.776
Br 0.292 0.927 0.812
N 0.429 0.454 0.513
N 0.655 0.157 0.331
N 0.564 0.260 0.312
N 0.416 0.584 0.533
N 0.246 0.495 0.250
N 0.394 0.130 0.550
N 0.563 0.081 0.552
N 0.364 0.604 0.279
O 0.024 0.807 0.177
O 0.604 0.833 0.104
O 0.807 0.626 0.711
O 0.744 0.837 0.355
O 0.175 0.845 0.483
O 0.813 0.846 0.596
K has 5 or 9 Br/N/O at 2.31–3.11 Å; Se has 1 to 4 Br/N/O at 1.61–3.67 Å; N–N contacts of 1.10 Å; Se–Se contacts of 2.24–2.34 Å.

VASP's OSZICAR for S2 at 20 GPa, and the stress from its OUTCAR, to which the script adds a correction for the finite basis (the Pulay stress):
       N       E                     dE             d eps       ncg     rms          rms(c)
DAV:   1    -0.346279711473E+03   -0.34628E+03   -0.48013E+00  7072   0.131E+01    0.204E+00
DAV:   2    -0.346276177385E+03    0.35341E-02   -0.36531E-01  8136   0.374E+00    0.106E+00
DAV:   3    -0.346278942947E+03   -0.27656E-02   -0.74093E-02  8152   0.119E+00    0.468E-01
DAV:   4    -0.346278802463E+03    0.14048E-03   -0.85433E-03  8424   0.682E-01    0.217E-01
DAV:   5    -0.346279003771E+03   -0.20131E-03   -0.21906E-03  7360   0.215E-01    0.650E-02
DAV:   6    -0.346279018309E+03   -0.14538E-04   -0.37766E-04  8968   0.115E-01    0.321E-02
DAV:   7    -0.346279019935E+03   -0.16262E-05   -0.60132E-05  6024   0.446E-02
   1 F= -.34627902E+03 E0= -.34627902E+03  d E =-.208892E-21
  in kB     198.85601   198.61248   198.58218    -0.03577     0.11130     0.03194
  external pressure =      198.68 kB  Pullay stress =        0.00 kB

Se2Br at 20 GPa, as DFT relaxed it:
Pnma; a 12.143, b 3.436, c 11.245, α 90.0, β 90.0, γ 90.0
Se 4c 0.212 0.250 0.037
Se 4c 0.178 0.750 0.179
Se 4c 0.916 0.250 0.428
Se 4c 0.928 0.750 0.278
Br 4c 0.668 0.250 0.137
Br 4c 0.950 0.250 0.104
Se has 2 to 5 Br at 2.62–3.66 Å; Se–Se contacts of 2.38–2.52 Å.

VASP's OSZICAR for Se2Br at 20 GPa, and the stress from its OUTCAR, to which the script adds a correction for the finite basis (the Pulay stress):
       N       E                     dE             d eps       ncg     rms          rms(c)
DAV:   1    -0.324932126685E+03   -0.32493E+03   -0.38338E+00  5176   0.700E+00    0.107E+00
DAV:   2    -0.324915800313E+03    0.16326E-01   -0.11439E-01  5920   0.125E+00    0.588E-01
DAV:   3    -0.324918646132E+03   -0.28458E-02   -0.61237E-02  5712   0.649E-01    0.273E-01
DAV:   4    -0.324918733688E+03   -0.87556E-04   -0.77373E-03  5448   0.290E-01    0.156E-01
DAV:   5    -0.324919232405E+03   -0.49872E-03   -0.16087E-03  5544   0.136E-01    0.277E-02
DAV:   6    -0.324919213153E+03    0.19252E-04   -0.62383E-05  5712   0.340E-02    0.150E-02
DAV:   7    -0.324919200404E+03    0.12749E-04   -0.32485E-05  4638   0.166E-02    0.436E-03
DAV:   8    -0.324919199526E+03    0.87855E-06   -0.17706E-06  2976   0.535E-03
   1 F= -.32491920E+03 E0= -.32491815E+03  d E =-.209659E-02
  in kB     198.91419   199.27858   199.60966     0.00000     0.00000     0.00000
  external pressure =      199.27 kB  Pullay stress =        0.00 kB

SeBr at 20 GPa, as DFT relaxed it:
Aea2; a 13.114, b 5.322, c 4.490, α 90.0, β 90.0, γ 90.0
Se 8b 0.947 0.326 0.646
Br 8b 0.677 0.391 0.542
Se has 2 Br at 2.43–2.87 Å; Se–Se contacts of 2.32 Å.

VASP's OSZICAR for SeBr at 20 GPa, and the stress from its OUTCAR, to which the script adds a correction for the finite basis (the Pulay stress):
       N       E                     dE             d eps       ncg     rms          rms(c)
DAV:   1    -0.106569821637E+03   -0.10657E+03   -0.12570E+00  2776   0.643E+00    0.528E-01
DAV:   2    -0.106570118313E+03   -0.29668E-03   -0.33871E-02  3208   0.982E-01    0.314E-01
DAV:   3    -0.106571134389E+03   -0.10161E-02   -0.87547E-03  3000   0.408E-01    0.167E-01
DAV:   4    -0.106571511989E+03   -0.37760E-03   -0.83232E-04  3192   0.182E-01    0.433E-02
DAV:   5    -0.106571554192E+03   -0.42203E-04   -0.23915E-04  3056   0.915E-02    0.136E-02
DAV:   6    -0.106571542680E+03    0.11512E-04   -0.30209E-05  3056   0.307E-02    0.436E-03
DAV:   7    -0.106571543469E+03   -0.78932E-06   -0.18460E-06  1952   0.876E-03
   1 F= -.10657154E+03 E0= -.10657154E+03  d E =-.214089E-12
  in kB     199.09746   199.97093   200.35034     0.00000     0.00000     0.00000
  external pressure =      199.81 kB  Pullay stress =        0.00 kB

SeO2 at 20 GPa, as DFT relaxed it:
Pmc21; a 4.812, b 4.193, c 6.254, α 90.0, β 90.0, γ 90.0
Se 2a 0.000 0.741 0.519
Se 2b 0.500 0.856 0.903
O 2b 0.500 0.320 0.168
O 4c 0.750 0.146 0.823
O 2a 0.000 0.638 0.954
Se has 3 O at 1.64–1.78 Å.

VASP's OSZICAR for SeO2 at 20 GPa, and the stress from its OUTCAR, to which the script adds a correction for the finite basis (the Pulay stress):
       N       E                     dE             d eps       ncg     rms          rms(c)
DAV:   1    -0.110007574754E+03   -0.11001E+03   -0.24970E+00  5832   0.197E+01    0.174E+00
DAV:   2    -0.109976247167E+03    0.31328E-01   -0.14485E-01  6136   0.393E+00    0.576E-01
DAV:   3    -0.109977645081E+03   -0.13979E-02   -0.17778E-02  5784   0.869E-01    0.299E-01
DAV:   4    -0.109977965382E+03   -0.32030E-03   -0.27280E-03  6512   0.465E-01    0.975E-02
DAV:   5    -0.109977891055E+03    0.74327E-04   -0.34777E-04  6376   0.266E-01    0.282E-02
DAV:   6    -0.109977903920E+03   -0.12865E-04   -0.10426E-04  6336   0.711E-02    0.111E-02
DAV:   7    -0.109977906761E+03   -0.28408E-05   -0.58170E-06  2880   0.344E-02
   1 F= -.10997791E+03 E0= -.10997791E+03  d E =-.487648E-28
  in kB     198.01374   197.89151   197.85426     0.00000     0.00000     0.00000
  external pressure =      197.92 kB  Pullay stress =        0.00 kB

N at 20 GPa, as DFT relaxed it:
R-3c; a 7.389, b 7.389, c 10.402, α 90.0, β 90.0, γ 120.0
N 36f 0.129 0.730 0.952
N 12c 0.333 0.667 0.114
N–N contacts of 1.09 Å.

VASP's OSZICAR for N at 20 GPa, and the stress from its OUTCAR, to which the script adds a correction for the finite basis (the Pulay stress):
       N       E                     dE             d eps       ncg     rms          rms(c)
DAV:   1    -0.139744712253E+03   -0.13974E+03   -0.28692E+00  4832   0.219E+01    0.122E+00
DAV:   2    -0.139743297011E+03    0.14152E-02   -0.97664E-02  5096   0.201E+00    0.670E-01
DAV:   3    -0.139742962157E+03    0.33485E-03   -0.89068E-03  6016   0.748E-01    0.157E-01
DAV:   4    -0.139743092119E+03   -0.12996E-03   -0.14969E-04  5784   0.101E-01    0.399E-02
DAV:   5    -0.139743097923E+03   -0.58034E-05   -0.55543E-05  5504   0.446E-02    0.597E-03
DAV:   6    -0.139743098193E+03   -0.27000E-06   -0.13489E-06  2432   0.134E-02
   1 F= -.13974310E+03 E0= -.13974310E+03  d E =-.572431E-12
  in kB     195.98103   195.98103   197.48473    -0.00000     0.00000    -0.00000
  external pressure =      196.48 kB  Pullay stress =        0.00 kB

KBr at 20 GPa, as DFT relaxed it:
Pm-3m; a 3.467, b 3.467, c 3.467, α 90.0, β 90.0, γ 90.0
K 1b 0.500 0.500 0.500
Br 1a 0.000 0.000 0.000
K has 8 Br at 3.00 Å.

VASP's OSZICAR for KBr at 20 GPa, and the stress from its OUTCAR, to which the script adds a correction for the finite basis (the Pulay stress):
       N       E                     dE             d eps       ncg     rms          rms(c)
DAV:   1    -0.243066159748E+02   -0.24307E+02   -0.51919E-01  1328   0.334E+00    0.107E+00
DAV:   2    -0.243014775584E+02    0.51384E-02   -0.13313E-02  2064   0.585E-01    0.517E-01
DAV:   3    -0.243004399117E+02    0.10376E-02   -0.71261E-03  1952   0.336E-01    0.136E-01
DAV:   4    -0.243004809261E+02   -0.41014E-04   -0.27537E-04  1600   0.828E-02    0.118E-01
DAV:   5    -0.243005058978E+02   -0.24972E-04   -0.70316E-05  1680   0.475E-02    0.165E-02
DAV:   6    -0.243005066301E+02   -0.73229E-06   -0.33733E-06  1856   0.734E-03    0.283E-03
DAV:   7    -0.243005070208E+02   -0.39072E-06   -0.38614E-07  1664   0.308E-03
   1 F= -.24300507E+02 E0= -.24300507E+02  d E =-.159024E-58
  in kB     198.28617   198.28617   198.28617    -0.00000     0.00000    -0.00000
  external pressure =      198.29 kB  Pullay stress =        0.00 kB
